# Powder patterns and thermal motion: ScTl8FeBr12Cl2, polymorph S1031

DFT here is VASP in r²SCAN+rVV10.

The nominal charges in ScTl8FeBr12Cl2 are Sc +3, Tl +1, Fe +3, Br -1 and Cl -1.

Conventional cell of polymorph S1031 at 300 K, from DFT's static cell and the learned potential's expansion by zero-point and thermal motion together
| Space group | a (Å) | b | c | α (°) | β | γ |
| --- | --- | --- | --- | --- | --- | --- |
| P1 | 8.720 | 9.205 | 9.749 | 99.4 | 98.6 | 94.2 |

Its highest X-ray peaks from 2θ = 3.1° to 70°, simulated for a wavelength of 1.5406 Å and lines 0.12° wide, each given by the reflection that adds the most at its top, and how far the learned potential's own cell would shift that
| h k l | d (Å) | 2θ (°) | Peak's height (highest = 100) | Shift in 2θ (°) |
| --- | --- | --- | --- | --- |
| 0 2 1 | 3.825 | 23.24 | 91 | 0.02 |
| 2 2 0 | 2.967 | 30.10 | 100 | 0.18 |
| 1 −3 1 | 2.900 | 30.80 | 82 | 0.06 |
| 1 0 3 | 2.821 | 31.70 | 75 | 0.18 |
| 1 2 −3 | 2.765 | 32.36 | 89 | 0.19 |
| −2 2 2 | 2.693 | 33.24 | 54 | −0.03 |

Mean square displacements in S1031 at 300 K, in the learned potential (Å²)
| Cl | Sc | Fe | Br | Tl |
| --- | --- | --- | --- | --- |
| 0.0295 | 0.0205 | 0.0219 | 0.0290 | 0.0391 |

Limits and warnings
Texture, absorption, anomalous scattering and diffuse scattering are left out.
The neutron pattern is the nuclei's alone, with no magnetic lines.
With the force constants interpolated between the supercell's own wave vectors, S1031 has imaginary modes down to 0.10i THz, which are left out of any sum that meets them. At q = (−1/11, −1/11, −1/11) in the conventional cell's reciprocal axes, interpolation gives 0.10i THz, and a supercell that holds that wave vector gives 0.18 THz. So that mode is an artefact of the interpolation.
In S1031 54% of the rms force at 600 K isn't harmonic, so its values at that temperature and above are rough.
For Tl in S1031 47% of the rms force isn't harmonic at 300 K, so that element's motion is rough from there.
No separate long-range electric term is added to the phonons, so the splitting of longitudinal from transverse optical modes is missing at Γ and rough near it.
Fluorescence from Fe would raise the background at this wavelength (copper Kα₁).
